# A shear to the peak of the stress for S1: Na3Li3In3Ga3Cu4C4

Its self-consistent runs, the preliminary ones and those for corrections included. Energies and band edges depend on the program, functional, cutoff and k-points
| Program | Functional | Cutoff (eV) | Cell | Å³/atom | k-points | Energy (eV) | Pressure (GPa) | Largest force (eV/Å) |
| --- | --- | --- | --- | --- | --- | --- | --- | --- |
| Our DFT code | r2scan+rvv10 | 500 | Na9Li9Cu12In9Ga9C12 | 16.723 | 22 | −182412.39416 | −0.002 | 0.0065 |
| Our DFT code | r2scan+rvv10 | 500 | Na9Li9Cu12In9Ga9C12 | 16.723 | 58 | −182412.43176 | −0.010 | 0.0298 |
| Our DFT code | r2scan+rvv10 | 500 | Na9Li9Cu12In9Ga9C12 | 16.723 | 42 | −182412.40684 | −0.003 | 0.0010 |
| Our DFT code | r2scan+rvv10 | 500 | Na9Li9Cu12In9Ga9C12 | 16.890 | 42 | −182412.37987 | −0.499 | 0.0006 |
| Our DFT code | r2scan+rvv10 | 500 | Na9Li9Cu12In9Ga9C12 | 16.890 | 42 | −182412.37913 | −0.484 | 0.0008 |
| Our DFT code | r2scan+rvv10 | 500 | Na9Li9Cu12In9Ga9C12 | 16.890 | 42 | −182412.38845 | −0.410 | 0.0008 |
| Our DFT code | r2scan+rvv10 | 500 | Na9Li9Cu12In9Ga9C12 | 16.723 | 42 | −182412.41315 | 0.003 | 0.0011 |
| Our DFT code | r2scan+rvv10 | 500 | Na9Li9Cu12In9Ga9C12 | 16.723 | 42 | −182412.40028 | −0.003 | 0.0010 |
| Our DFT code | r2scan+rvv10 | 500 | Na9Li9Cu12In9Ga9C12 | 16.724 | 42 | −182412.41356 | −0.003 | 0.0014 |
| Our DFT code | r2scan+rvv10 | 500 | Na9Li9Cu12In9Ga9C12 | 16.724 | 42 | −182412.41342 | 0.000 | 0.0019 |
| Our DFT code | r2scan+rvv10 | 500 | Na9Li9Cu12In9Ga9C12 | 16.724 | 42 | −182412.41349 | −0.000 | 0.0011 |
| Our DFT code | r2scan+rvv10 | 500 | Na9Li9Cu12In9Ga9C12 | 16.725 | 42 | −182412.21664 | 0.048 | 0.0007 |
| Our DFT code | r2scan+rvv10 | 500 | Na9Li9Cu12In9Ga9C12 | 16.737 | 42 | −182412.28853 | 0.032 | 0.0008 |
| Our DFT code | r2scan+rvv10 | 500 | Na9Li9Cu12In9Ga9C12 | 16.746 | 42 | −182412.28971 | −0.004 | 0.0008 |
| Our DFT code | r2scan+rvv10 | 500 | Na9Li9Cu12In9Ga9C12 | 16.745 | 42 | −182412.28967 | −0.000 | 0.0022 |
| Our DFT code | r2scan+rvv10 | 500 | Na9Li9Cu12In9Ga9C12 | 16.773 | 42 | −182411.87873 | 0.067 | 0.0009 |
| Our DFT code | r2scan+rvv10 | 500 | Na9Li9Cu12In9Ga9C12 | 16.800 | 42 | −182411.88092 | 0.011 | 0.0005 |
| Our DFT code | r2scan+rvv10 | 500 | Na9Li9Cu12In9Ga9C12 | 16.804 | 42 | −182411.88122 | −0.001 | 0.0016 |
| Our DFT code | r2scan+rvv10 | 500 | Na9Li9Cu12In9Ga9C12 | 16.863 | 42 | −182411.27471 | −0.159 | 0.0014 |
| Our DFT code | r2scan+rvv10 | 500 | Na9Li9Cu12In9Ga9C12 | 16.812 | 42 | −182411.29690 | −0.032 | 0.0008 |
| Our DFT code | r2scan+rvv10 | 500 | Na9Li9Cu12In9Ga9C12 | 16.796 | 42 | −182411.29734 | −0.002 | 0.0012 |
| Our DFT code | r2scan+rvv10 | 500 | Na9Li9Cu12In9Ga9C12 | 16.788 | 42 | −182410.55779 | 0.171 | 0.0016 |
| Our DFT code | r2scan+rvv10 | 500 | Na9Li9Cu12In9Ga9C12 | 16.866 | 42 | −182410.58242 | −0.018 | 0.0019 |
| Our DFT code | r2scan+rvv10 | 500 | Na9Li9Cu12In9Ga9C12 | 16.863 | 42 | −182410.58134 | −0.018 | 0.0010 |
| Our DFT code | r2scan+rvv10 | 500 | Na9Li9Cu12In9Ga9C12 | 16.854 | 42 | −182410.57626 | −0.003 | 0.0006 |
| Our DFT code | r2scan+rvv10 | 500 | Na9Li9Cu12In9Ga9C12 | 16.851 | 42 | −182410.57279 | 0.002 | 0.0007 |
| Our DFT code | r2scan+rvv10 | 500 | Na9Li9Cu12In9Ga9C12 | 16.905 | 42 | −182411.07913 | −0.694 | 0.0003 |
| Our DFT code | r2scan+rvv10 | 500 | Na9Li9Cu12In9Ga9C12 | 16.628 | 42 | −182411.03674 | 0.216 | 0.0015 |
| Our DFT code | r2scan+rvv10 | 500 | Na9Li9Cu12In9Ga9C12 | 16.520 | 42 | −182411.10955 | 0.339 | 0.0012 |
| Our DFT code | r2scan+rvv10 | 500 | Na9Li9Cu12In9Ga9C12 | 16.702 | 42 | −182411.13431 | −0.133 | 0.0007 |
| Our DFT code | r2scan+rvv10 | 500 | Na9Li9Cu12In9Ga9C12 | 16.652 | 42 | −182411.13549 | 0.007 | 0.0003 |
| Our DFT code | r2scan+rvv10 | 500 | Na9Li9Cu12In9Ga9C12 | 16.653 | 42 | −182411.13555 | −0.001 | 0.0023 |
| Our DFT code | r2scan+rvv10 | 500 | Na9Li9Cu12In9Ga9C12 | 16.824 | 42 | −182410.94343 | −0.017 | 0.0008 |
| Our DFT code | r2scan+rvv10 | 500 | Na9Li9Cu12In9Ga9C12 | 16.819 | 42 | −182410.94228 | −0.000 | 0.0006 |
| Our DFT code | r2scan+rvv10 | 500 | Na9Li9Cu12In9Ga9C12 | 16.822 | 42 | −182410.94068 | −0.002 | 0.0010 |
| Our DFT code | r2scan+rvv10 | 500 | Na9Li9Cu12In9Ga9C12 | 16.878 | 42 | −182410.22827 | −0.034 | 0.0015 |
| Our DFT code | r2scan+rvv10 | 500 | Na9Li9Cu12In9Ga9C12 | 16.851 | 42 | −182410.22338 | 0.014 | 0.0007 |
| Our DFT code | r2scan+rvv10 | 500 | Na9Li9Cu12In9Ga9C12 | 16.835 | 42 | −182410.96081 | −0.491 | 0.0014 |
| Our DFT code | r2scan+rvv10 | 500 | Na9Li9Cu12In9Ga9C12 | 16.683 | 42 | −182410.94793 | −0.214 | 0.0013 |
| Our DFT code | r2scan+rvv10 | 500 | Na9Li9Cu12In9Ga9C12 | 16.719 | 42 | −182410.98035 | −0.215 | 0.0013 |
| Our DFT code | r2scan+rvv10 | 500 | Na9Li9Cu12In9Ga9C12 | 16.694 | 42 | −182410.98677 | −0.111 | 0.0012 |
| Our DFT code | r2scan+rvv10 | 500 | Na9Li9Cu12In9Ga9C12 | 16.661 | 42 | −182410.98686 | −0.007 | 0.0012 |
| Our DFT code | r2scan+rvv10 | 500 | Na9Li9Cu12In9Ga9C12 | 16.655 | 42 | −182410.98745 | 0.003 | 0.0008 |
| Our DFT code | r2scan+rvv10 | 500 | Na9Li9Cu12In9Ga9C12 | 16.657 | 42 | −182410.98733 | −0.001 | 0.0022 |
| Our DFT code | r2scan+rvv10 | 500 | Na9Li9Cu12In9Ga9C12 | 16.809 | 42 | −182411.12269 | −0.015 | 0.0018 |
| Our DFT code | r2scan+rvv10 | 500 | Na9Li9Cu12In9Ga9C12 | 16.806 | 42 | −182411.12192 | −0.007 | 0.0004 |
| Our DFT code | r2scan+rvv10 | 500 | Na9Li9Cu12In9Ga9C12 | 16.805 | 42 | −182411.12013 | 0.002 | 0.0012 |
